# X-ray absorption at the K edges: KAsPo3, polymorph S8

The nominal charges in KAsPo3 are K +1, As +5 and Po -2.

K edges of a powder, with the peaks counted from the reference's half height (VASP, r²SCAN with a whole core hole; broadened by 0.7 and 0.4 eV; ± is the largest of the difference between the two supercells' uncorrected image energies, the fit's own uncertainty and the spectra's step of 0.05 eV, and leaves out the functional, the hole's strength, vibrations and the borrowing of edges between sites; two phases' maxima need not be the same features, and one that stands out by under 3% of the curve's height isn't listed, so only the last column is a shift, which is given where the misfit is under 15%)
Polymorph S8 has the space group P1 and 60 atoms in its cell. Taken as metals: KAsPo3, K2Po5, As, Po. Po is taken as a metal, but on this k-mesh has 0.42 eV between its filled and empty levels. Its zero, and any shift between it and another phase, is unsure by about that much, which ± leaves out. Po's edge in KAsPo3 wasn't calculated. In S8 these sites' edges stand in for their element's other sites: K3 and K6 (of 12 sites); As2 (of 12 sites).
| Element | Phase | Reference | Up to five most prominent maxima, in eV (height in Mb) | Misfit to the reference (%) | Shift that aligns them (eV) |
| --- | --- | --- | --- | --- | --- |
| K | KAsPo3 (S8) | K2Po5 | +1.6 (0.104), +8.7 (0.0561) | 17.8 | shapes differ |
| K | K2Po5 | K2Po5 | +0.9 (0.0886), +2.5 (0.0814), +3.9 (0.0844) | the reference |  |
| As | KAsPo3 (S8) | As | +0.4 (0.112), +9.6 (0.0234) | 25.6 | shapes differ |
| As | As | As | +0.8 (0.0964), +12.2 (0.0278), +17.8 (0.0263) | the reference |  |

Wall time and hardware
VASP, r²SCAN, ground state, a hole in K3's 1s and its K edge, KAsPo3 (S8), 60 atoms, 450 eV, 3×3×2 k-points, then 1500 bands on 3×3×3: 36.5 min on 60 virtual CPU cores (AMD EPYC)
VASP, r²SCAN, ground state, a hole in K6's 1s and its K edge, KAsPo3 (S8), 60 atoms, 450 eV, 3×3×2 k-points, then 1500 bands on 3×3×3: 83.6 min on 60 virtual CPU cores (AMD EPYC)
VASP, r²SCAN, ground state, a hole in As2's 1s and its K edge, KAsPo3 (S8), 60 atoms, 450 eV, 3×3×2 k-points, then 1500 bands on 3×3×3: 60.4 min on 60 virtual CPU cores (AMD EPYC)
